# More states and competing phases in DFT: Sr2CdSi6Pb3O18

DFT here is VASP in r²SCAN+rVV10.

CdPbO3, as DFT relaxed it:
R-3; a 5.674, b 5.674, c 14.912, α 90.0, β 90.0, γ 120.0
Cd 6c 0.333 0.667 0.302
Pb 6c 0.667 0.333 0.187
O 18f 0.714 0.017 0.247
Cd has 6 O at 2.23–2.42 Å; Pb has 6 O at 2.14–2.25 Å.

The relaxation of CdPbO3 on the coarser k-mesh, printed by the script:
step   energy/eV  volume/Å³  force/(eV/Å)  pressure/GPa  cycles
   1  -196.86323    141.002        0.1066        -1.505       8
   2  -196.89289     138.59        0.0142        -0.001      11

VASP's OSZICAR for CdPbO3, on the final 6×5×5 k-mesh:
       N       E                     dE             d eps       ncg     rms          rms(c)
DAV:   1    -0.196898861601E+03   -0.19690E+03   -0.19863E+00 12854   0.173E+01    0.247E+00
DAV:   2    -0.196895212925E+03    0.36487E-02   -0.21361E-01 15288   0.483E+00    0.609E-01
DAV:   3    -0.196895761698E+03   -0.54877E-03   -0.14112E-02 14539   0.110E+00    0.276E-01
DAV:   4    -0.196896326955E+03   -0.56526E-03   -0.15475E-03 16280   0.564E-01    0.788E-02
DAV:   5    -0.196896392233E+03   -0.65278E-04   -0.19776E-04 15083   0.135E-01    0.272E-02
DAV:   6    -0.196896390703E+03    0.15305E-05   -0.27212E-05 13728   0.832E-02
   1 F= -.19689639E+03 E0= -.19689639E+03  d E =-.145397E-11

PbO2, as DFT relaxed it:
P42/mnm; a 4.964, b 4.964, c 3.413, α 90.0, β 90.0, γ 90.0
Pb 2a 0.000 0.000 0.000
O 4f 0.307 0.307 0.000
Pb has 6 O at 2.16–2.18 Å.

The relaxation of PbO2 on the coarser k-mesh, printed by the script:
step   energy/eV  volume/Å³  force/(eV/Å)  pressure/GPa  cycles
   1  -140.24211     85.017        0.0891         -1.02       9
   2  -140.24897     84.122        0.0162         0.037      10

VASP's OSZICAR for PbO2, on the final 7×5×5 k-mesh:
       N       E                     dE             d eps       ncg     rms          rms(c)
DAV:   1    -0.140243327415E+03   -0.14024E+03   -0.12698E+00  3360   0.169E+01    0.930E-01
DAV:   2    -0.140243872631E+03   -0.54522E-03   -0.63475E-02  4072   0.312E+00    0.488E-01
DAV:   3    -0.140244463065E+03   -0.59043E-03   -0.38542E-03  3472   0.813E-01    0.128E-01
DAV:   4    -0.140244632277E+03   -0.16921E-03   -0.42183E-04  3864   0.206E-01    0.272E-02
DAV:   5    -0.140244623292E+03    0.89853E-05   -0.53127E-05  3728   0.153E-01    0.839E-03
DAV:   6    -0.140244625645E+03   -0.23536E-05   -0.41159E-06  2448   0.214E-02    0.327E-03
DAV:   7    -0.140244624386E+03    0.12594E-05   -0.84931E-07  1736   0.114E-02
   1 F= -.14024462E+03 E0= -.14024462E+03  d E =-.158590E-05

SiPbO3, as DFT relaxed it:
P2/c; a 11.148, b 7.000, c 12.902, α 90.0, β 119.7, γ 90.0
Si 4g 0.250 0.818 0.464
Si 4g 0.862 0.594 0.889
Si 4g 0.537 0.876 0.654
Pb 4g 0.803 0.699 0.597
Pb 4g 0.442 0.615 0.350
Pb 4g 0.126 0.932 0.171
O 4g 0.138 0.949 0.355
O 4g 0.287 0.626 0.417
O 4g 0.246 0.576 0.171
O 4g 0.903 0.715 0.803
O 4g 0.387 0.950 0.544
O 4g 0.638 0.056 0.712
O 4g 0.600 0.712 0.607
O 2c 0.000 0.500 0.500
O 2f 0.500 0.227 0.250
O 4g 0.815 0.236 0.450
Si has 4 O at 1.60–1.65 Å; Pb has 3 or 4 O at 2.27–2.55 Å.

The relaxation of SiPbO3 on the coarser k-mesh, printed by the script:
step    energy/eV  volume/Å³  force/(eV/Å)  pressure/GPa  cycles
   1  -1122.54123    907.998        0.1357        -1.479       9
   2  -1122.68598    889.959         0.129        -0.571      11
   3  -1122.73061    875.033         0.034         0.046      11

VASP's OSZICAR for SiPbO3, on the final 4×3×2 k-mesh:
       N       E                     dE             d eps       ncg     rms          rms(c)
DAV:   1    -0.112288076928E+04   -0.11229E+04   -0.10756E+01  9387   0.167E+01    0.680E+00
DAV:   2    -0.112276014643E+04    0.12062E+00   -0.10304E+00 12348   0.501E+00    0.552E+00
DAV:   3    -0.112277071009E+04   -0.10564E-01   -0.55578E-01 12753   0.263E+00    0.137E+00
DAV:   4    -0.112274452333E+04    0.26187E-01   -0.31970E-01 12771   0.251E+00    0.132E+00
DAV:   5    -0.112273555133E+04    0.89720E-02   -0.36412E-02 12384   0.813E-01    0.117E-01
DAV:   6    -0.112273578254E+04   -0.23121E-03   -0.34506E-03 12636   0.256E-01    0.899E-02
DAV:   7    -0.112273577991E+04    0.26252E-05   -0.22667E-04 10566   0.742E-02    0.529E-02
DAV:   8    -0.112273577004E+04    0.98754E-05   -0.47554E-05  6786   0.517E-02
   1 F= -.11227358E+04 E0= -.11227358E+04  d E =-.127501E-30

Sr2Si3PbO9, as DFT relaxed it:
P-1; a 6.924, b 6.978, c 9.753, α 86.3, β 69.6, γ 75.2
Sr 2i 0.747 0.261 0.497
Sr 2i 0.258 0.424 0.843
Si 2i 0.619 0.115 0.212
Si 2i 0.248 0.233 0.483
Si 2i 0.267 0.451 0.211
Pb 2i 0.902 0.093 0.839
O 2i 0.773 0.234 0.241
O 2i 0.232 0.082 0.882
O 2i 0.468 0.261 0.127
O 2i 0.447 0.063 0.369
O 2i 0.337 0.368 0.561
O 2i 0.079 0.117 0.586
O 2i 0.133 0.361 0.368
O 2i 0.876 0.462 0.889
O 2i 0.642 0.376 0.752
Sr has 6 or 8 O at 2.43–2.92 Å; Si has 4 O at 1.60–1.68 Å; Pb has 5 O at 2.36–2.69 Å.

The relaxation of Sr2Si3PbO9 on the coarser k-mesh, printed by the script:
step   energy/eV  volume/Å³  force/(eV/Å)  pressure/GPa  cycles
   1  -435.38709    435.725         0.125        -0.969      12
   2  -435.42279    427.067        0.1263         0.315      12
   3  -435.43752    426.955         0.042        -0.033      11
   4  -435.43808    426.827        0.0065         0.004      16

VASP's OSZICAR for Sr2Si3PbO9, on the final 4×4×3 k-mesh:
       N       E                     dE             d eps       ncg     rms          rms(c)
DAV:   1    -0.435611979086E+03   -0.43561E+03   -0.72152E+00 11600   0.170E+01    0.239E+01
DAV:   2    -0.435512122009E+03    0.99857E-01   -0.10369E+00 11504   0.637E+00    0.151E+01
DAV:   3    -0.435456672863E+03    0.55449E-01   -0.56939E-01 12880   0.627E+00    0.278E+00
DAV:   4    -0.435444326025E+03    0.12347E-01   -0.13487E-01 10984   0.260E+00    0.103E+00
DAV:   5    -0.435443688392E+03    0.63763E-03   -0.43326E-02 13008   0.102E+00    0.393E-01
DAV:   6    -0.435442630409E+03    0.10580E-02   -0.49039E-03 13000   0.543E-01    0.237E-01
DAV:   7    -0.435442555769E+03    0.74640E-04   -0.10445E-03 12280   0.184E-01    0.805E-02
DAV:   8    -0.435442518225E+03    0.37544E-04   -0.22920E-04 11624   0.113E-01    0.652E-02
DAV:   9    -0.435442530595E+03   -0.12371E-04   -0.37082E-05  8192   0.370E-02    0.182E-02
DAV:  10    -0.435442534626E+03   -0.40308E-05   -0.91564E-06  6376   0.290E-02
   1 F= -.43544253E+03 E0= -.43544253E+03  d E =-.477633E-84

Cd2SiO4, as DFT relaxed it:
Pnma; a 10.982, b 6.545, c 5.038, α 90.0, β 90.0, γ 90.0
Cd 4c 0.218 0.250 0.516
Cd 4a 0.500 0.500 0.500
Si 4c 0.401 0.250 0.071
O 8d 0.665 0.550 0.795
O 4c 0.541 0.250 0.200
O 4c 0.904 0.250 0.751
Cd has 6 O at 2.24–2.41 Å; Si has 4 O at 1.63–1.66 Å.

The relaxation of Cd2SiO4 on the coarser k-mesh, printed by the script:
step   energy/eV  volume/Å³  force/(eV/Å)  pressure/GPa  cycles
   1   -343.8244    366.122        0.0739        -1.243       8
   2  -343.84768    362.134        0.0086          0.03      10

VASP's OSZICAR for Cd2SiO4, on the final 5×4×2 k-mesh:
       N       E                     dE             d eps       ncg     rms          rms(c)
DAV:   1    -0.343904750308E+03   -0.34390E+03   -0.57977E+00  7440   0.159E+01    0.473E+00
DAV:   2    -0.343896628893E+03    0.81214E-02   -0.20364E-01  7200   0.228E+00    0.324E+00
DAV:   3    -0.343894497540E+03    0.21314E-02   -0.20434E-02  7800   0.699E-01    0.148E+00
DAV:   4    -0.343894644810E+03   -0.14727E-03   -0.71837E-03  7184   0.467E-01    0.336E-01
DAV:   5    -0.343894434273E+03    0.21054E-03   -0.11953E-03  6952   0.173E-01    0.652E-02
DAV:   6    -0.343894448831E+03   -0.14558E-04   -0.75535E-05  7136   0.445E-02    0.202E-02
DAV:   7    -0.343894454202E+03   -0.53716E-05   -0.69248E-06  3984   0.190E-02
   1 F= -.34389445E+03 E0= -.34389445E+03  d E =-.109026E-24

Pb2O3, as DFT relaxed it:
P21/c; a 7.560, b 5.653, c 7.826, α 90.0, β 113.1, γ 90.0
Pb 4e 0.089 0.754 0.117
Pb 4e 0.611 0.740 0.144
O 4e 0.370 0.627 0.267
O 4e 0.809 0.909 0.950
O 4e 0.933 0.433 0.140
Pb has 4 or 6 O at 2.11–2.69 Å.

The relaxation of Pb2O3 on the coarser k-mesh, printed by the script:
step   energy/eV  volume/Å³  force/(eV/Å)  pressure/GPa  cycles
   1  -536.54022    313.271        0.0609        -1.263       9
   2  -536.56496    307.047        0.0653         0.296      11
   3  -536.56961    307.702        0.0067         0.029      11

VASP's OSZICAR for Pb2O3, on the final 4×4×3 k-mesh:
       N       E                     dE             d eps       ncg     rms          rms(c)
DAV:   1    -0.536993731472E+03   -0.53699E+03   -0.31596E+00  8416   0.218E+01    0.403E+00
DAV:   2    -0.536554325351E+03    0.43941E+00   -0.15289E+00  9040   0.163E+01    0.112E+00
DAV:   3    -0.536565484202E+03   -0.11159E-01   -0.21310E-01  8528   0.437E+00    0.660E-01
DAV:   4    -0.536567891834E+03   -0.24076E-02   -0.26508E-02  9072   0.119E+00    0.356E-01
DAV:   5    -0.536568763097E+03   -0.87126E-03   -0.31646E-03  8464   0.599E-01    0.991E-02
DAV:   6    -0.536568686873E+03    0.76225E-04   -0.81696E-04  8240   0.338E-01    0.325E-02
DAV:   7    -0.536568714692E+03   -0.27820E-04   -0.42382E-04  9088   0.162E-01    0.269E-02
DAV:   8    -0.536568706942E+03    0.77501E-05   -0.32105E-05  6112   0.647E-02    0.100E-02
DAV:   9    -0.536568703264E+03    0.36781E-05   -0.16529E-05  4688   0.381E-02
   1 F= -.53656870E+03 E0= -.53656870E+03  d E =-.342620E-28

Cd2PbO4, as DFT relaxed it:
Pbam; a 5.681, b 9.888, c 3.308, α 90.0, β 90.0, γ 90.0
Cd 4h 0.565 0.323 0.500
Pb 2c 0.500 0.000 0.000
O 4g 0.640 0.798 0.000
O 4h 0.748 0.039 0.500
Cd has 6 O at 2.26–2.39 Å; Pb has 6 O at 2.15–2.21 Å.

The relaxation of Cd2PbO4 on the coarser k-mesh, printed by the script:
step   energy/eV  volume/Å³  force/(eV/Å)  pressure/GPa  cycles
   1   -253.3618    188.385        0.0578        -1.729       9
   2  -253.37844    185.788        0.0057         0.004      11

VASP's OSZICAR for Cd2PbO4, on the final 7×4×3 k-mesh:
       N       E                     dE             d eps       ncg     rms          rms(c)
DAV:   1    -0.253453868767E+03   -0.25345E+03   -0.38238E+00  6048   0.208E+01    0.328E+00
DAV:   2    -0.253392477974E+03    0.61391E-01   -0.27222E-01  6344   0.890E+00    0.102E+00
DAV:   3    -0.253389941453E+03    0.25365E-02   -0.53283E-02  6152   0.295E+00    0.445E-01
DAV:   4    -0.253390819839E+03   -0.87839E-03   -0.11681E-02  6248   0.789E-01    0.221E-01
DAV:   5    -0.253391160883E+03   -0.34104E-03   -0.17389E-03  6656   0.292E-01    0.521E-02
DAV:   6    -0.253391169563E+03   -0.86805E-05   -0.14851E-04  5960   0.171E-01    0.273E-02
DAV:   7    -0.253391168451E+03    0.11121E-05   -0.31476E-05  5104   0.729E-02
   1 F= -.25339117E+03 E0= -.25339117E+03  d E =-.708176E-13

Pb3O4, as DFT relaxed it:
P42/mbc; a 8.821, b 8.821, c 6.608, α 90.0, β 90.0, γ 90.0
Pb 8h 0.161 0.856 0.500
Pb 4d 0.000 0.500 0.750
O 8h 0.863 0.406 0.500
O 8g 0.172 0.328 0.750
Pb has 3 or 6 O at 2.15–2.33 Å.

The relaxation of Pb3O4 on the coarser k-mesh, printed by the script:
step   energy/eV  volume/Å³  force/(eV/Å)  pressure/GPa  cycles
   1  -792.21768    529.253        0.0635        -1.133       9
   2  -792.27218    518.736         0.067        -0.239      11
   3  -792.28348    514.179        0.0127         0.021      11

VASP's OSZICAR for Pb3O4, on the final 4×3×3 k-mesh:
       N       E                     dE             d eps       ncg     rms          rms(c)
DAV:   1    -0.792292192535E+03   -0.79229E+03   -0.42466E+00  3948   0.185E+01    0.176E+00
DAV:   2    -0.792298980003E+03   -0.67875E-02   -0.68547E-01  5192   0.450E+00    0.924E-01
DAV:   3    -0.792303782258E+03   -0.48023E-02   -0.57161E-02  5496   0.126E+00    0.494E-01
DAV:   4    -0.792305540386E+03   -0.17581E-02   -0.11593E-02  5432   0.114E+00    0.179E-01
DAV:   5    -0.792305218546E+03    0.32184E-03   -0.21082E-03  5668   0.361E-01    0.429E-02
DAV:   6    -0.792305255510E+03   -0.36964E-04   -0.55947E-04  5384   0.147E-01    0.199E-02
DAV:   7    -0.792305257202E+03   -0.16921E-05   -0.32572E-05  2956   0.552E-02
   1 F= -.79230526E+03 E0= -.79230526E+03  d E =-.483896E-48
